# A pull to the peak of the stress for F1-1: KRb4Mg9Au4H27

Its self-consistent runs, the preliminary ones and those for corrections included. Energies and band edges depend on the cutoff and k-points, and different programs and functionals share no zero. A gap that is reported also takes in k-points off these meshes
| Program | Functional | Cutoff (eV) | Cell | Å³/atom | k-points | Energy (eV) | Band edges on its mesh (eV) | Pressure (GPa) | Largest force (eV/Å) |
| --- | --- | --- | --- | --- | --- | --- | --- | --- | --- |
| Our DFT code | r2scan+rvv10 | 500 | Rb4K1Mg9Au4H27 | 14.778 | 10 | −85063.40634 | 3.5755 6.1101 | −0.004 | 0.0050 |
| Our DFT code | r2scan+rvv10 | 500 | Rb4K1Mg9Au4H27 | 14.778 | 36 | −85063.40594 | 3.5840 6.0754 | −0.003 | 0.0054 |
| Our DFT code | r2scan+rvv10 | 500 | Rb4K1Mg9Au4H27 | 14.842 | 14 | −85063.40062 | 3.5340 6.0448 | −0.033 | 0.0023 |
| Our DFT code | r2scan+rvv10 | 500 | Rb4K1Mg9Au4H27 | 14.991 | 14 | −85063.39136 | 3.4635 5.9796 | −0.349 | 0.0014 |
| Our DFT code | r2scan+rvv10 | 500 | Rb4K1Mg9Au4H27 | 14.991 | 14 | −85063.39210 | 3.4637 5.9662 | −0.259 | 0.0012 |
| Our DFT code | r2scan+rvv10 | 500 | Rb4K1Mg9Au4H27 | 14.841 | 14 | −85063.39365 | 3.5311 6.0387 | −0.009 | 0.0018 |
| Our DFT code | r2scan+rvv10 | 500 | Rb4K1Mg9Au4H27 | 14.841 | 14 | −85063.39979 | 3.5402 6.0294 | −0.037 | 0.0013 |
| Our DFT code | r2scan+rvv10 | 500 | Rb4K1Mg9Au4H27 | 14.841 | 14 | −85063.39906 | 3.5303 6.0443 | −0.027 | 0.0008 |
| Our DFT code | r2scan+rvv10 | 500 | Rb4K1Mg9Au4H27 | 14.852 | 14 | −85063.40205 | 3.5314 6.0366 | −0.069 | 0.0006 |
| Our DFT code | r2scan+rvv10 | 500 | Rb4K1Mg9Au4H27 | 15.063 | 14 | −85063.34160 | 3.4105 5.8788 | −0.237 | 0.0006 |
| Our DFT code | r2scan+rvv10 | 500 | Rb4K1Mg9Au4H27 | 15.075 | 14 | −85063.34162 | 3.4034 5.8737 | −0.257 | 0.0012 |
| Our DFT code | r2scan+rvv10 | 500 | Rb4K1Mg9Au4H27 | 15.351 | 14 | −85063.16486 | 3.2502 5.6889 | −0.431 | 0.0011 |
| Our DFT code | r2scan+rvv10 | 500 | Rb4K1Mg9Au4H27 | 15.379 | 14 | −85063.16501 | 3.2369 5.6787 | −0.468 | 0.0015 |
| Our DFT code | r2scan+rvv10 | 500 | Rb4K1Mg9Au4H27 | 15.660 | 14 | −85062.90666 | 3.0783 5.5126 | −0.561 | 0.0019 |
| Our DFT code | r2scan+rvv10 | 500 | Rb4K1Mg9Au4H27 | 15.698 | 14 | −85062.90678 | 3.0609 5.4980 | −0.605 | 0.0018 |
| Our DFT code | r2scan+rvv10 | 500 | Rb4K1Mg9Au4H27 | 15.999 | 14 | −85062.62473 | 2.9212 5.3902 | −0.551 | 0.0025 |
| Our DFT code | r2scan+rvv10 | 500 | Rb4K1Mg9Au4H27 | 15.994 | 14 | −85062.62814 | 2.9281 5.3932 | −0.577 | 0.0006 |
| Our DFT code | r2scan+rvv10 | 500 | Rb4K1Mg9Au4H27 | 15.979 | 14 | −85062.62985 | 2.9373 5.3991 | −0.582 | 0.0011 |
| Our DFT code | r2scan+rvv10 | 500 | Rb4K1Mg9Au4H27 | 15.973 | 14 | −85062.63013 | 2.9408 5.4005 | −0.575 | 0.0017 |
| Our DFT code | r2scan+rvv10 | 500 | Rb4K1Mg9Au4H27 | 15.966 | 14 | −85062.63021 | 2.9439 5.4024 | −0.564 | 0.0007 |
| Our DFT code | r2scan+rvv10 | 500 | Rb4K1Mg9Au4H27 | 15.541 | 14 | −85063.04367 | 3.1471 5.5841 | −0.555 | 0.0007 |
| Our DFT code | r2scan+rvv10 | 500 | Rb4K1Mg9Au4H27 | 15.836 | 14 | −85062.76045 | 2.9879 5.4352 | −0.611 | 0.0006 |
| Our DFT code | r2scan+rvv10 | 500 | Rb4K1Mg9Au4H27 | 15.857 | 14 | −85062.76146 | 2.9760 5.4287 | −0.617 | 0.0006 |
| Our DFT code | r2scan+rvv10 | 500 | Rb4K1Mg9Au4H27 | 15.861 | 14 | −85062.76160 | 2.9745 5.4276 | −0.618 | 0.0012 |
| Our DFT code | r2scan+rvv10 | 500 | Rb4K1Mg9Au4H27 | 15.866 | 14 | −85062.76181 | 2.9727 5.4261 | −0.622 | 0.0017 |
| Our DFT code | r2scan+rvv10 | 500 | Rb4K1Mg9Au4H27 | 15.918 | 14 | −85062.69231 | 2.9566 5.4381 | −0.557 | 0.0011 |
| Our DFT code | r2scan+rvv10 | 500 | Rb4K1Mg9Au4H27 | 15.900 | 14 | −85062.69398 | 2.9668 5.4496 | −0.559 | 0.0015 |
| Our DFT code | r2scan+rvv10 | 500 | Rb4K1Mg9Au4H27 | 15.873 | 14 | −85062.69529 | 2.9785 5.4630 | −0.550 | 0.0006 |
